# The vibrations under pressure: Os5Pd3, polymorph S7

Os5Pd3 is treated as an alloy, with no charges.

Settings, polymorph S7 of Os5Pd3
Our DFT code, 500 eV, 0 K, no spin or spin–orbit coupling; structure and forces: r²SCAN+rVV10
occupations: Gaussian smearing of 0.1 eV; no gap in r²SCAN+rVV10 on the 15×15×1 k-mesh
error bars cover: half the difference between squeezing and stretching; never the functional's error or temperature
not calculated: wave vectors other than Γ, pressures beyond these cells'

Modes at Γ under pressure, polymorph S7 of Os5Pd3: those with the least and the greatest Grüneisen parameter, and the one of highest frequency (one mode can be several of these)
cm⁻¹   symmetry  cm⁻¹ per GPa  Grüneisen
95.1   Eg        1.41 ± 0.01   4.61
162.2  Eu        0.48 ± 0.02   0.92
230.8  A1g       1.30 ± 0.04   1.74
bulk modulus from these cells: 310.0 GPa
modes that soften by more than their error bar: 0 of 30

Wall time and hardware
Our DFT code, r²SCAN+rVV10, the stress and forces of a strained cell: 16 atoms (R-3m at rest), 16×16×1 k-points, 500 eV, 6 s (median of 12 runs) on one NVIDIA H100 GPU
Our DFT code, r²SCAN+rVV10, the forces in the squeezed cell: 16 atoms (R-3m at rest), 15×15×1 k-points, 500 eV, 4 s (median of 17 runs) on one NVIDIA H100 GPU
Our DFT code, r²SCAN+rVV10, the forces in the stretched cell: 16 atoms (R-3m at rest), 15×15×1 k-points, 500 eV, 4 s (median of 17 runs) on one NVIDIA H100 GPU
